# The study of self-trapping for F2: KTl2Zn12Ag6Au3F36

Its other runs
| Program | Run | Functional | Cutoff or basis | Atoms | k-mesh | Energy (eV) | Levels round the gap (eV) |
| --- | --- | --- | --- | --- | --- | --- | --- |
| VASP | supercell | pbesol | 300 eV | 120 | one point | −466.01285 | 1.934 1.944 3.679 4.148 |
| VASP | supercell | r2scan+rvv10 | 420 eV | 120 | one point | −1433.97674 | 1.688 1.688 3.834 4.296 |
| VASP | supercell distorted for a carrier | pbesol | 300 eV | 120 | one point | −465.36923 | 2.065 3.433 3.663 4.155 |
| VASP | supercell distorted for a carrier | pbesol | 300 eV | 120 | one point | −465.18891 | 2.102 3.423 3.637 4.075 |
| VASP | supercell distorted for a carrier | pbesol | 300 eV | 120 | one point | −465.30273 | 2.157 3.420 3.640 4.110 |
| VASP | supercell distorted for a carrier | pbesol | 300 eV | 120 | one point | −465.34883 | 2.175 3.436 3.656 4.146 |
| VASP | supercell distorted for a carrier | pbesol | 300 eV | 120 | one point | −465.26732 | 2.340 3.288 3.668 4.154 |
| VASP | supercell distorted for a carrier | pbesol | 300 eV | 120 | one point | −464.99151 | 2.177 3.426 3.657 4.153 |
| VASP | supercell distorted for a carrier | pbesol | 300 eV | 120 | one point | −465.32146 | 1.945 3.458 3.664 4.130 |
| VASP | supercell distorted for a carrier | r2scan+rvv10 | 420 eV | 120 | one point | −1433.08227 | 2.194 3.167 3.812 4.286 |
| VASP | supercell distorted for a carrier | r2scan+rvv10 | 420 eV | 120 | one point | −1433.20131 | 2.142 3.589 3.801 4.278 |
| VASP | supercell distorted for a carrier | r2scan+rvv10 | 420 eV | 120 | one point | −1433.24335 | 2.081 3.597 3.810 4.292 |
| VASP | supercell | pbesol | 300 eV | 120 | one point | −466.00896 | 1.949 1.957 3.679 4.151 |
| VASP | supercell | pbesol | 300 eV | 120 | one point | −466.01041 | 1.937 1.967 3.677 4.140 |
| VASP | supercell | pbesol | 300 eV | 120 | one point | −466.01138 | 1.939 1.957 3.678 4.144 |
